# Carrier masses: Rb3Li2Tl2Ag2Sb9O27, polymorph S6

The nominal charges in Rb3Li2Tl2Ag2Sb9O27 are Rb +1, Li +1, Tl +1, Ag +1, Sb +5 and O -2.

Band edges (VASP, r²SCAN without spin–orbit coupling; interpolated by BoltzTraP2)
| State | Share that it stands for at 300 K | k-points | Valence top (eV) | Conduction bottom (eV) | Gap (eV) | Fit's miss at held-out points (meV) |
| --- | --- | --- | --- | --- | --- | --- |
| S6 | 1.00 | 112 | 3.173 | 5.238 | 2.065 | 0.9 |

Effective masses at 300 K and a net doping of 10¹⁷ per cm³, in mₑ (BoltzTraP2; the conductivity mass is the harmonic mean of three perpendicular axes; k and [u v w], a lattice direction within 8°, refer to the cell that was run, which may be oblique and unlike the conventional one, and directions in round brackets are Cartesian in its frame; ± is the largest change with a tenth of the k-points left out)
| State | Carriers | Edge's character in the run that relaxed the cell | Edge at k | Valleys there, with spin | Band's width (eV) | Conductivity mass | Lightest | Heaviest | Density-of-states mass |
| --- | --- | --- | --- | --- | --- | --- | --- | --- | --- |
| S6 | holes | O p 52%, Tl s 27%, Ag d 16% | (0.5, 0.5, 0.167), in a valley that is flat to 2 meV as far as (0.5, 0.5, 0) | 2 | 0.08 | 18.5 ± 0.1 | 9.7 along [−1 1 0] | over 30 along (−0.13, −0.01, 0.99) | 9.9 |
| S6 | electrons | O p 32%, Sb s 30%, O s 14%, Tl s 11% | (0, 0, 0) | 2 | 0.69 | 0.945 ± 0.011 | 0.66 along (0.51, 0.85, −0.10) | 2.3 along [2 −1 1] | 1.0 |

The undoped crystal, with the gap for atoms at rest widened by 1.79 eV, as the dielectric-dependent hybrid of r²SCAN widens it
| State | T (K) | Gap (eV) | N_c (per cm³) | N_v (per cm³) | Carriers of each kind (per cm³) |
| --- | --- | --- | --- | --- | --- |
| S6 | 300 | 3.85 | 2.6×10¹⁹ | 7.9×10²⁰ | 6.5×10⁻¹³ |
| S6 | 600 | 3.85 | 7.8×10¹⁹ | 1.4×10²¹ | 23000 |
| S6 | 900 | 3.85 | 1.5×10²⁰ | 1.9×10²¹ | 8.6×10⁹ |

The doped crystal at 300 K with one time between collisions (none for a conductivity mass over 3, and no Hall factor across an axis with such a mass)
| State | Carriers | Hall factor at 10¹⁷, for a field along the lightest, middle and heaviest axes |
| --- | --- | --- |
| S6 | electrons | 1.00, 1.00, 1.00 |

No mobility from the Boltzmann equation
For holes: The holes' conductivity mass is over 3 electron masses, so they would go only about an atomic spacing between collisions, and band transport doesn't describe them.
For electrons: It would need the static permittivity and the elastic constants of this cell from DFT.

Wall time and hardware
VASP, r²SCAN, the density and the bands at 112 k-points, with their fit; 45 atoms; 20249 s on 16 CPUs (AMD EPYC)
BoltzTraP2, four fits of the bands with their transport sums; 45 atoms; 12 s on 4 CPUs (AMD EPYC)
BoltzTraP2, one fit with the sums for the Hall factor; 45 atoms; 7 s on 16 CPUs (AMD EPYC)
